# Thermoelectric transport: Si3SnGeO9, polymorph S736

The nominal charges in Si3SnGeO9 are Si +4, Sn +2, Ge +4 and O -2.

Seebeck coefficient from the bands alone at 300 K, by net doping, for S736 with a gap of 6.54 eV, in μV/K (VASP, r²SCAN without spin–orbit coupling; BoltzTraP2; ± is the largest change with a tenth of the k-points left out)
| State | Carriers | 10¹⁸ per cm³ | 10¹⁹ | 10²⁰ | 10¹⁹, with the rate following the density of states |
| --- | --- | --- | --- | --- | --- |
| S736 | holes (too heavy for band transport) | +723 | +524 ± 1 | +325 | +542 |
| S736 | electrons | −464 | −271 ± 1 | −120 | −202 |

No power factor or zT
Neither is given for holes and electrons, since their scattering wasn't calculated.
